# Thermoelectric transport: Li5H2NO2, polymorph S30

The nominal charges in Li5H2NO2 are Li +1, H +1, N -3 and O -2.

Seebeck coefficient from the bands alone at 300 K, by net doping, for S30 with a gap of 6.81 eV, in μV/K (VASP, r²SCAN without spin–orbit coupling; BoltzTraP2; ± is the largest change with a tenth of the k-points left out)
| State | Carriers | 10¹⁸ per cm³ | 10¹⁹ | 10²⁰ | 10¹⁹, with the rate following the density of states |
| --- | --- | --- | --- | --- | --- |
| S30 | holes | +608 | +411 ± 1 | +218 | +357 |
| S30 | electrons | −448 | −250 ± 1 | −68 | −245 |

No power factor or zT
Neither is given for holes and electrons, since their scattering wasn't calculated.
